# Phonons of Fr in DFT: Fr5Hg

Calculated with VASP (r²SCAN+rVV10) and phonopy.

## The displacements

| Run | Atom | Displacement (Å) | Energy above the undisplaced cell (meV) | Restoring force over displacement (eV/Å²) | Electronic steps |
| --- | --- | --- | --- | --- | --- |
| 1 | Fr 1 | 0.0163 0.0094 0.0066 | 0.05 | 0.289 | 11 |
| 2 | Fr 1 | −0.0163 −0.0094 −0.0066 | 0.05 | 0.287 | 11 |

## The run that the report quotes

```
DAV:   5    -0.495290166861E+03   -0.35243E-03   -0.62112E-04  1280   0.117E-01    0.335E-02
DAV:   6    -0.495290267085E+03   -0.10022E-03   -0.99959E-05  1288   0.482E-02    0.219E-02
DAV:   7    -0.495290389501E+03   -0.12242E-03   -0.19566E-04   960   0.755E-02    0.119E-02
DAV:   8    -0.495290394104E+03   -0.46027E-05   -0.26690E-05  1048   0.264E-02    0.135E-03
DAV:   9    -0.495290395825E+03   -0.17211E-05   -0.42876E-06   984   0.109E-02    0.775E-04
DAV:  10    -0.495290396070E+03   -0.24518E-06   -0.25261E-07   688   0.264E-03    0.244E-04
DAV:  11    -0.495290396077E+03   -0.69003E-08   -0.49881E-08   624   0.126E-03
   1 F= -.49529040E+03 E0= -.49523387E+03  d E =-.113048E+00
```

```
  FREE ENERGIE OF THE ION-ELECTRON SYSTEM (eV)
  ---------------------------------------------------
  free  energy   TOTEN  =      -495.29039608 eV

  energy  without entropy=     -495.17734858  energy(sigma->0) =     -495.23387233
 POSITION                                       TOTAL-FORCE (eV/Angst)
 -----------------------------------------------------------------------------------
      0.01634      0.00943      0.00664        -0.004720     -0.002725     -0.001953
      4.31074      2.48881      1.75254         0.003949      0.002280      0.001602
     -4.31074      2.48881      1.75254         0.001049     -0.001044     -0.000745
      0.00000      4.97761      3.50507        -0.000402      0.000759      0.000527
      0.00000      4.97761      8.76268        -0.000380      0.001430     -0.000745
     -4.31074      2.48881      7.01015         0.000456     -0.000727      0.000527
      4.31074      2.48881      7.01015         0.000447      0.000258     -0.000851
      0.00000      0.00000      5.25761        -0.000400     -0.000231      0.001638
 -----------------------------------------------------------------------------------
    total drift:                                0.000046      0.000027     -0.000043
```

## Frequencies at the wave vectors that the supercell holds, in THz

(0.500, 0.000, 0.000): 0.12 0.42 0.90

(0.500, 0.000, 0.500): 0.13 0.42 0.89

(0.500, 0.500, 0.500): 0.75 0.75 0.76

Further known sources of error: the mesh of k-points or wave vectors.
